# Self-consistent phonons for F1-1: CoRe6Au

Its self-consistent runs, the preliminary ones and those for corrections included. Energies and band edges depend on the cutoff and k-points, and different programs and functionals share no zero
| Program | Functional | Cutoff (eV) | Cell | Å³/atom | k-points | Energy (eV) | Pressure (GPa) | Largest force (eV/Å) |
| --- | --- | --- | --- | --- | --- | --- | --- | --- |
| Our DFT code | r2scan+rvv10 | 500 | Re12Co2Au2 | 14.180 | 16 | −167117.49804 | −0.388 | 0.0600 |
| Our DFT code | r2scan+rvv10 | 500 | Re12Co2Au2 | 14.167 | 42 | −167117.54725 | 0.014 | 0.0066 |
| Our DFT code | r2scan+rvv10 | 500 | Re12Co2Au2 | 14.167 | 80 | −167117.54060 | 0.052 | 0.0415 |
| Our DFT code | r2scan+rvv10 | 500 | Re12Co2Au2 | 14.167 | 64 | −167117.55234 | 0.024 | 0.0218 |
| Our DFT code | r2scan+rvv10 | 500 | Re48Co8Au8 | 14.241 | 16 | −668466.92055 | −0.138 | 2.6678 |
| Our DFT code | r2scan+rvv10 | 500 | Re48Co8Au8 | 14.241 | 16 | −668467.12434 | 0.074 | 2.6712 |
| Our DFT code | r2scan+rvv10 | 500 | Re48Co8Au8 | 14.241 | 16 | −668467.53565 | −0.375 | 2.5967 |
| Our DFT code | r2scan+rvv10 | 500 | Re48Co8Au8 | 14.241 | 16 | −668467.17639 | 0.210 | 2.5459 |
| Our DFT code | r2scan+rvv10 | 500 | Re48Co8Au8 | 14.241 | 16 | −668466.96152 | −0.379 | 2.9234 |
| Our DFT code | r2scan+rvv10 | 500 | Re48Co8Au8 | 14.241 | 16 | −668467.26810 | −0.358 | 2.1364 |
| Our DFT code | r2scan+rvv10 | 500 | Re48Co8Au8 | 14.241 | 16 | −668467.60769 | −0.279 | 2.0887 |
| Our DFT code | r2scan+rvv10 | 500 | Re48Co8Au8 | 14.241 | 16 | −668467.88121 | −0.387 | 2.1573 |
| Our DFT code | r2scan+rvv10 | 500 | Re48Co8Au8 | 14.241 | 16 | −668466.83697 | 0.557 | 2.8160 |
| Our DFT code | r2scan+rvv10 | 500 | Re48Co8Au8 | 14.241 | 16 | −668467.28774 | 0.092 | 2.3113 |
| Our DFT code | r2scan+rvv10 | 500 | Re48Co8Au8 | 14.241 | 16 | −668467.29043 | 0.093 | 2.9287 |
| Our DFT code | r2scan+rvv10 | 500 | Re48Co8Au8 | 14.241 | 16 | −668467.07710 | 0.103 | 3.3116 |
| Our DFT code | r2scan+rvv10 | 500 | Re48Co8Au8 | 14.241 | 16 | −668467.02730 | −0.050 | 2.2934 |
| Our DFT code | r2scan+rvv10 | 500 | Re48Co8Au8 | 14.241 | 16 | −668467.00217 | −0.142 | 2.6065 |
